# Phonons of F1-1 in DFT: K2Rb2AgHgAs6S18

Calculated with VASP (r²SCAN+rVV10) and phonopy.

## The displacements

| Run | Atom | Displacement (Å) | Energy above the undisplaced cell (meV) | Restoring force over displacement (eV/Å²) | Electronic steps |
| --- | --- | --- | --- | --- | --- |
| 1 | S 1 | 0.0200 0.0001 0.0001 | 1.60 | 7.582 | 19 |
| 2 | S 1 | −0.0040 0.0196 −0.0000 | 0.97 | 3.603 | 23 |
| 3 | S 1 | −0.0012 −0.0012 0.0199 | 2.31 | 13.162 | 18 |
| 4 | S 2 | 0.0200 0.0001 0.0001 | 0.48 | 1.891 | 26 |
| 5 | S 2 | −0.0040 0.0196 −0.0000 | 1.14 | 5.204 | 26 |
| 6 | S 2 | −0.0012 −0.0012 0.0199 | 2.78 | 13.553 | 40 |
| 7 | S 3 | 0.0200 0.0001 0.0001 | 0.95 | 7.221 | 20 |
| 8 | S 3 | −0.0040 0.0196 −0.0000 | 2.09 | 8.031 | 19 |
| 9 | S 3 | −0.0012 −0.0012 0.0199 | 3.06 | 12.668 | 25 |
| 10 | S 4 | 0.0200 0.0001 0.0001 | 1.18 | 7.775 | 21 |
| 11 | S 4 | −0.0040 0.0196 −0.0000 | 0.95 | 4.537 | 21 |
| 12 | S 4 | −0.0012 −0.0012 0.0199 | 3.30 | 14.456 | 18 |
| 13 | S 5 | 0.0200 0.0001 0.0001 | 0.84 | 3.554 | 17 |
| 14 | S 5 | −0.0040 0.0196 −0.0000 | 1.18 | 5.204 | 16 |
| 15 | S 5 | −0.0012 −0.0012 0.0199 | 2.73 | 13.531 | 22 |
| 16 | S 6 | 0.0200 0.0001 0.0001 | 1.56 | 7.611 | 19 |
| 17 | S 6 | −0.0040 0.0196 −0.0000 | 1.10 | 5.543 | 20 |
| 18 | S 6 | −0.0012 −0.0012 0.0199 | 2.45 | 13.360 | 23 |
| 19 | S 7 | 0.0200 0.0001 0.0001 | 0.93 | 7.161 | 40 |
| 20 | S 7 | −0.0040 0.0196 −0.0000 | 2.28 | 8.788 | 18 |
| 21 | S 7 | −0.0012 −0.0012 0.0199 | 2.11 | 11.551 | 21 |
| 22 | S 8 | 0.0200 0.0001 0.0001 | 2.00 | 8.553 | 40 |
| 23 | S 8 | −0.0040 0.0196 −0.0000 | 1.18 | 6.641 | 40 |
| 24 | S 8 | −0.0012 −0.0012 0.0199 | 2.34 | 10.632 | 27 |
| 25 | S 9 | 0.0200 0.0001 0.0001 | 1.44 | 5.138 | 21 |
| 26 | S 9 | −0.0040 0.0196 −0.0000 | 1.01 | 7.217 | 17 |
| 27 | S 9 | −0.0012 −0.0012 0.0199 | 2.25 | 12.706 | 17 |
| 28 | S 10 | 0.0200 0.0001 0.0001 | 1.23 | 7.086 | 18 |
| 29 | S 10 | −0.0040 0.0196 −0.0000 | 1.43 | 6.040 | 19 |
| 30 | S 10 | −0.0012 −0.0012 0.0199 | 2.14 | 13.082 | 21 |
| 31 | S 11 | 0.0200 0.0001 0.0001 | 1.74 | 7.340 | 21 |
| 32 | S 11 | −0.0040 0.0196 −0.0000 | 0.74 | 4.985 | 18 |
| 33 | S 11 | −0.0012 −0.0012 0.0199 | 2.11 | 13.110 | 21 |
| 34 | S 12 | 0.0200 0.0001 0.0001 | 1.39 | 6.381 | 21 |
| 35 | S 12 | −0.0040 0.0196 −0.0000 | 1.37 | 9.925 | 20 |
| 36 | S 12 | −0.0012 −0.0012 0.0199 | 3.20 | 14.469 | 19 |
| 37 | S 13 | 0.0200 0.0001 0.0001 | 0.33 | 2.207 | 18 |
| 38 | S 13 | −0.0040 0.0196 −0.0000 | 1.25 | 6.647 | 27 |
| 39 | S 13 | −0.0012 −0.0012 0.0199 | 2.58 | 12.663 | 19 |
| 40 | S 14 | 0.0200 0.0001 0.0001 | 0.45 | 1.810 | 24 |
| 41 | S 14 | −0.0040 0.0196 −0.0000 | 0.64 | 3.249 | 40 |
| 42 | S 14 | −0.0012 −0.0012 0.0199 | 2.81 | 13.622 | 19 |
| 43 | S 15 | 0.0200 0.0001 0.0001 | 0.84 | 6.492 | 20 |
| 44 | S 15 | −0.0040 0.0196 −0.0000 | 2.19 | 7.937 | 40 |
| 45 | S 15 | −0.0012 −0.0012 0.0199 | 2.97 | 12.760 | 19 |
| 46 | S 16 | 0.0200 0.0001 0.0001 | 1.28 | 7.303 | 19 |
| 47 | S 16 | −0.0040 0.0196 −0.0000 | 1.34 | 5.202 | 15 |
| 48 | S 16 | −0.0012 −0.0012 0.0199 | 3.30 | 13.908 | 43 |
| 49 | S 17 | 0.0200 0.0001 0.0001 | 0.44 | 1.639 | 21 |
| 50 | S 17 | −0.0040 0.0196 −0.0000 | 2.23 | 10.485 | 18 |
| 51 | S 17 | −0.0012 −0.0012 0.0199 | 2.73 | 13.456 | 40 |
| 52 | S 18 | 0.0200 0.0001 0.0001 | 1.21 | 5.490 | 27 |
| 53 | S 18 | −0.0040 0.0196 −0.0000 | 0.46 | 2.751 | 20 |
| 54 | S 18 | −0.0012 −0.0012 0.0199 | 2.71 | 11.640 | 24 |
| 55 | S 19 | 0.0200 0.0001 0.0001 | 0.61 | 5.751 | 40 |
| 56 | S 19 | −0.0040 0.0196 −0.0000 | 1.96 | 8.509 | 21 |
| 57 | S 19 | −0.0012 −0.0012 0.0199 | 2.61 | 12.301 | 26 |
| 58 | S 20 | 0.0200 0.0001 0.0001 | 2.28 | 8.739 | 20 |
| 59 | S 20 | −0.0040 0.0196 −0.0000 | 1.17 | 6.123 | 40 |
| 60 | S 20 | −0.0012 −0.0012 0.0199 | 2.88 | 12.475 | 40 |
| 61 | S 21 | 0.0200 0.0001 0.0001 | 1.63 | 5.685 | 29 |
| 62 | S 21 | −0.0040 0.0196 −0.0000 | 0.73 | 6.684 | 19 |
| 63 | S 21 | −0.0012 −0.0012 0.0199 | 1.88 | 12.156 | 23 |
| 64 | S 22 | 0.0200 0.0001 0.0001 | 1.21 | 8.089 | 40 |
| 65 | S 22 | −0.0040 0.0196 −0.0000 | 1.09 | 3.925 | 20 |
| 66 | S 22 | −0.0012 −0.0012 0.0199 | 1.57 | 5.893 | 18 |
| 67 | S 23 | 0.0200 0.0001 0.0001 | 1.78 | 7.962 | 18 |
| 68 | S 23 | −0.0040 0.0196 −0.0000 | 0.69 | 4.524 | 16 |
| 69 | S 23 | −0.0012 −0.0012 0.0199 | 2.14 | 12.846 | 16 |
| 70 | S 24 | 0.0200 0.0001 0.0001 | 1.50 | 7.641 | 27 |
| 71 | S 24 | −0.0040 0.0196 −0.0000 | 1.93 | 11.384 | 20 |
| 72 | S 24 | −0.0012 −0.0012 0.0199 | 1.43 | 6.477 | 24 |
| 73 | S 25 | 0.0200 0.0001 0.0001 | 0.26 | 1.677 | 29 |
| 74 | S 25 | −0.0040 0.0196 −0.0000 | 0.47 | 2.316 | 21 |
| 75 | S 25 | −0.0012 −0.0012 0.0199 | 3.43 | 16.983 | 16 |
| 76 | S 26 | 0.0200 0.0001 0.0001 | 0.37 | 1.690 | 16 |
| 77 | S 26 | −0.0040 0.0196 −0.0000 | 0.61 | 2.720 | 40 |
| 78 | S 26 | −0.0012 −0.0012 0.0199 | 3.27 | 16.018 | 24 |
| 79 | S 27 | 0.0200 0.0001 0.0001 | 0.83 | 5.875 | 19 |
| 80 | S 27 | −0.0040 0.0196 −0.0000 | 2.10 | 7.469 | 20 |
| 81 | S 27 | −0.0012 −0.0012 0.0199 | 3.13 | 13.781 | 20 |
| 82 | S 28 | 0.0200 0.0001 0.0001 | 1.38 | 7.573 | 22 |
| 83 | S 28 | −0.0040 0.0196 −0.0000 | 1.10 | 4.403 | 20 |
| 84 | S 28 | −0.0012 −0.0012 0.0199 | 3.22 | 14.007 | 23 |
| 85 | S 29 | 0.0200 0.0001 0.0001 | 0.78 | 4.469 | 24 |
| 86 | S 29 | −0.0040 0.0196 −0.0000 | 2.17 | 10.039 | 21 |
| 87 | S 29 | −0.0012 −0.0012 0.0199 | 1.64 | 8.138 | 16 |
| 88 | S 30 | 0.0200 0.0001 0.0001 | 0.31 | 1.546 | 40 |
| 89 | S 30 | −0.0040 0.0196 −0.0000 | 1.72 | 8.257 | 19 |
| 90 | S 30 | −0.0012 −0.0012 0.0199 | 2.34 | 11.231 | 16 |
| 91 | S 31 | 0.0200 0.0001 0.0001 | 1.25 | 7.244 | 24 |
| 92 | S 31 | −0.0040 0.0196 −0.0000 | 2.24 | 8.879 | 18 |
| 93 | S 31 | −0.0012 −0.0012 0.0199 | 2.20 | 12.124 | 18 |
| 94 | S 32 | 0.0200 0.0001 0.0001 | 1.36 | 5.833 | 27 |
| 95 | S 32 | −0.0040 0.0196 −0.0000 | 0.62 | 3.606 | 20 |
| 96 | S 32 | −0.0012 −0.0012 0.0199 | 3.09 | 14.862 | 20 |
| 97 | S 33 | 0.0200 0.0001 0.0001 | 1.69 | 5.990 | 42 |
| 98 | S 33 | −0.0040 0.0196 −0.0000 | 1.12 | 8.348 | 19 |
| 99 | S 33 | −0.0012 −0.0012 0.0199 | 2.02 | 11.878 | 20 |
| 100 | S 34 | 0.0200 0.0001 0.0001 | 1.47 | 8.154 | 24 |
| 101 | S 34 | −0.0040 0.0196 −0.0000 | 1.61 | 6.268 | 29 |
| 102 | S 34 | −0.0012 −0.0012 0.0199 | 2.27 | 13.052 | 20 |
| 103 | S 35 | 0.0200 0.0001 0.0001 | 1.87 | 7.652 | 23 |
| 104 | S 35 | −0.0040 0.0196 −0.0000 | 0.66 | 3.555 | 28 |
| 105 | S 35 | −0.0012 −0.0012 0.0199 | 2.39 | 13.476 | 21 |
| 106 | S 36 | 0.0200 0.0001 0.0001 | 1.72 | 5.667 | 40 |
| 107 | S 36 | −0.0040 0.0196 −0.0000 | 1.03 | 8.478 | 40 |
| 108 | S 36 | −0.0012 −0.0012 0.0199 | 3.06 | 13.967 | 18 |
| 109 | K 37 | 0.0200 0.0001 0.0001 | 0.52 | 2.590 | 25 |
| 110 | K 37 | −0.0040 0.0196 −0.0000 | 0.39 | 2.090 | 21 |
| 111 | K 37 | −0.0012 −0.0012 0.0199 | 0.55 | 2.482 | 5 |
| 112 | K 38 | 0.0200 0.0001 0.0001 | 0.26 | 0.991 | 22 |
| 113 | K 38 | −0.0040 0.0196 −0.0000 | 0.34 | 1.917 | 21 |
| 114 | K 38 | −0.0012 −0.0012 0.0199 | 0.20 | 1.033 | 27 |
| 115 | K 39 | 0.0200 0.0001 0.0001 | 0.40 | 2.117 | 40 |
| 116 | K 39 | −0.0040 0.0196 −0.0000 | 0.43 | 1.958 | 19 |
| 117 | K 39 | −0.0012 −0.0012 0.0199 | 0.18 | 1.140 | 18 |
| 118 | K 40 | 0.0200 0.0001 0.0001 | 0.33 | 1.583 | 40 |
| 119 | K 40 | −0.0040 0.0196 −0.0000 | 0.28 | 1.260 | 19 |
| 120 | K 40 | −0.0012 −0.0012 0.0199 | 0.51 | 2.326 | 40 |
| 121 | As 41 | 0.0200 0.0001 0.0001 | 1.74 | 9.627 | 24 |
| 122 | As 41 | −0.0040 0.0196 −0.0000 | 2.05 | 9.484 | 22 |
| 123 | As 41 | −0.0012 −0.0012 0.0199 | 3.82 | 18.939 | 18 |
| 124 | As 42 | 0.0200 0.0001 0.0001 | 2.18 | 9.939 | 24 |
| 125 | As 42 | −0.0040 0.0196 −0.0000 | 1.63 | 9.690 | 21 |
| 126 | As 42 | −0.0012 −0.0012 0.0199 | 3.39 | 16.622 | 16 |
| 127 | As 43 | 0.0200 0.0001 0.0001 | 1.97 | 10.024 | 20 |
| 128 | As 43 | −0.0040 0.0196 −0.0000 | 2.16 | 9.133 | 20 |
| 129 | As 43 | −0.0012 −0.0012 0.0199 | 3.17 | 14.951 | 20 |
| 130 | As 44 | 0.0200 0.0001 0.0001 | 2.26 | 10.924 | 23 |
| 131 | As 44 | −0.0040 0.0196 −0.0000 | 1.68 | 9.990 | 19 |
| 132 | As 44 | −0.0012 −0.0012 0.0199 | 2.90 | 13.366 | 40 |
| 133 | As 45 | 0.0200 0.0001 0.0001 | 1.85 | 9.229 | 18 |
| 134 | As 45 | −0.0040 0.0196 −0.0000 | 2.12 | 9.325 | 18 |
| 135 | As 45 | −0.0012 −0.0012 0.0199 | 3.60 | 18.229 | 19 |
| 136 | As 46 | 0.0200 0.0001 0.0001 | 2.23 | 10.232 | 17 |
| 137 | As 46 | −0.0040 0.0196 −0.0000 | 1.85 | 10.121 | 19 |
| 138 | As 46 | −0.0012 −0.0012 0.0199 | 2.36 | 13.410 | 31 |
| 139 | As 47 | 0.0200 0.0001 0.0001 | 2.09 | 11.288 | 19 |
| 140 | As 47 | −0.0040 0.0196 −0.0000 | 2.50 | 10.947 | 21 |
| 141 | As 47 | −0.0012 −0.0012 0.0199 | 2.74 | 14.076 | 20 |
| 142 | As 48 | 0.0200 0.0001 0.0001 | 2.05 | 10.256 | 20 |
| 143 | As 48 | −0.0040 0.0196 −0.0000 | 1.89 | 10.798 | 21 |
| 144 | As 48 | −0.0012 −0.0012 0.0199 | 2.98 | 14.952 | 26 |
| 145 | As 49 | 0.0200 0.0001 0.0001 | 1.86 | 9.220 | 22 |
| 146 | As 49 | −0.0040 0.0196 −0.0000 | 2.06 | 9.510 | 21 |
| 147 | As 49 | −0.0012 −0.0012 0.0199 | 3.55 | 18.655 | 21 |
| 148 | As 50 | 0.0200 0.0001 0.0001 | 2.07 | 10.595 | 20 |
| 149 | As 50 | −0.0040 0.0196 −0.0000 | 1.96 | 11.713 | 17 |
| 150 | As 50 | −0.0012 −0.0012 0.0199 | 2.85 | 15.000 | 46 |
| 151 | As 51 | 0.0200 0.0001 0.0001 | 2.02 | 9.924 | 40 |
| 152 | As 51 | −0.0040 0.0196 −0.0000 | 2.36 | 10.908 | 19 |
| 153 | As 51 | −0.0012 −0.0012 0.0199 | 2.83 | 13.747 | 27 |
| 154 | As 52 | 0.0200 0.0001 0.0001 | 2.01 | 9.115 | 40 |
| 155 | As 52 | −0.0040 0.0196 −0.0000 | 1.72 | 10.054 | 18 |
| 156 | As 52 | −0.0012 −0.0012 0.0199 | 3.30 | 16.181 | 24 |
| 157 | Rb 53 | 0.0200 0.0001 0.0001 | 0.11 | 0.531 | 18 |
| 158 | Rb 53 | −0.0040 0.0196 −0.0000 | 0.17 | 0.668 | 20 |
| 159 | Rb 53 | −0.0012 −0.0012 0.0199 | 0.18 | 1.073 | 19 |
| 160 | Rb 54 | 0.0200 0.0001 0.0001 | 0.11 | 0.916 | 22 |
| 161 | Rb 54 | −0.0040 0.0196 −0.0000 | 0.46 | 2.387 | 18 |
| 162 | Rb 54 | −0.0012 −0.0012 0.0199 | 0.34 | 1.647 | 20 |
| 163 | Rb 55 | 0.0200 0.0001 0.0001 | 0.23 | 1.110 | 40 |
| 164 | Rb 55 | −0.0040 0.0196 −0.0000 | 0.39 | 1.680 | 40 |
| 165 | Rb 55 | −0.0012 −0.0012 0.0199 | 0.36 | 1.458 | 18 |
| 166 | Rb 56 | 0.0200 0.0001 0.0001 | 0.24 | 1.143 | 40 |
| 167 | Rb 56 | −0.0040 0.0196 −0.0000 | 0.45 | 2.259 | 21 |
| 168 | Rb 56 | −0.0012 −0.0012 0.0199 | 0.45 | 2.075 | 26 |
| 169 | Ag 57 | 0.0200 0.0001 0.0001 | 1.99 | 10.142 | 19 |
| 170 | Ag 57 | −0.0040 0.0196 −0.0000 | 0.52 | 2.536 | 20 |
| 171 | Ag 57 | −0.0012 −0.0012 0.0199 | 0.55 | 3.651 | 22 |
| 172 | Ag 58 | 0.0200 0.0001 0.0001 | 0.68 | 3.175 | 19 |
| 173 | Ag 58 | −0.0040 0.0196 −0.0000 | 0.59 | 3.838 | 22 |
| 174 | Ag 58 | −0.0012 −0.0012 0.0199 | 0.41 | 1.384 | 26 |
| 175 | Hg 59 | 0.0200 0.0001 0.0001 | 0.54 | 2.006 | 40 |
| 176 | Hg 59 | −0.0040 0.0196 −0.0000 | 1.36 | 6.816 | 30 |
| 177 | Hg 59 | −0.0012 −0.0012 0.0199 | 0.67 | 3.391 | 49 |
| 178 | Hg 60 | 0.0200 0.0001 0.0001 | 0.67 | 2.506 | 19 |
| 179 | Hg 60 | −0.0040 0.0196 −0.0000 | 3.26 | 14.965 | 17 |
| 180 | Hg 60 | −0.0012 −0.0012 0.0199 | 0.21 | 3.408 | 17 |
| 181 | S 1 | −0.0200 −0.0001 −0.0001 | 1.41 | 7.380 | 29 |
| 182 | S 1 | 0.0040 −0.0196 0.0000 | 0.50 | 3.583 | 20 |
| 183 | S 1 | 0.0012 0.0012 −0.0199 | 2.86 | 12.549 | 23 |
| 184 | S 2 | −0.0200 −0.0001 −0.0001 | 0.28 | 1.841 | 23 |
| 185 | S 2 | 0.0040 −0.0196 0.0000 | 1.05 | 5.600 | 18 |
| 186 | S 2 | 0.0012 0.0012 −0.0199 | 2.83 | 14.411 | 42 |
| 187 | S 3 | −0.0200 −0.0001 −0.0001 | 1.92 | 6.991 | 19 |
| 188 | S 3 | 0.0040 −0.0196 0.0000 | 1.21 | 8.424 | 24 |
| 189 | S 3 | 0.0012 0.0012 −0.0199 | 1.86 | 11.863 | 21 |
| 190 | S 4 | −0.0200 −0.0001 −0.0001 | 2.03 | 8.148 | 21 |
| 191 | S 4 | 0.0040 −0.0196 0.0000 | 0.84 | 4.420 | 26 |
| 192 | S 4 | 0.0012 0.0012 −0.0199 | 2.31 | 13.496 | 18 |
| 193 | S 5 | −0.0200 −0.0001 −0.0001 | 0.67 | 3.959 | 15 |
| 194 | S 5 | 0.0040 −0.0196 0.0000 | 0.94 | 5.234 | 21 |
| 195 | S 5 | 0.0012 0.0012 −0.0199 | 2.50 | 12.518 | 21 |
| 196 | S 6 | −0.0200 −0.0001 −0.0001 | 1.63 | 8.237 | 22 |
| 197 | S 6 | 0.0040 −0.0196 0.0000 | 1.12 | 5.438 | 17 |
| 198 | S 6 | 0.0012 0.0012 −0.0199 | 3.10 | 14.236 | 21 |
| 199 | S 7 | −0.0200 −0.0001 −0.0001 | 1.94 | 7.051 | 40 |
| 200 | S 7 | 0.0040 −0.0196 0.0000 | 1.30 | 8.932 | 18 |
| 201 | S 7 | 0.0012 0.0012 −0.0199 | 2.65 | 12.126 | 17 |
| 202 | S 8 | −0.0200 −0.0001 −0.0001 | 1.38 | 8.224 | 40 |
| 203 | S 8 | 0.0040 −0.0196 0.0000 | 1.49 | 6.564 | 40 |
| 204 | S 8 | 0.0012 0.0012 −0.0199 | 1.80 | 9.927 | 20 |
| 205 | S 9 | −0.0200 −0.0001 −0.0001 | 0.67 | 5.309 | 18 |
| 206 | S 9 | 0.0040 −0.0196 0.0000 | 1.83 | 6.827 | 19 |
| 207 | S 9 | 0.0012 0.0012 −0.0199 | 3.05 | 13.563 | 20 |
| 208 | S 10 | −0.0200 −0.0001 −0.0001 | 1.71 | 7.472 | 19 |
| 209 | S 10 | 0.0040 −0.0196 0.0000 | 1.01 | 6.041 | 31 |
| 210 | S 10 | 0.0012 0.0012 −0.0199 | 3.29 | 14.034 | 16 |
| 211 | S 11 | −0.0200 −0.0001 −0.0001 | 1.15 | 6.962 | 28 |
| 212 | S 11 | 0.0040 −0.0196 0.0000 | 1.28 | 5.018 | 20 |
| 213 | S 11 | 0.0012 0.0012 −0.0199 | 3.31 | 13.876 | 19 |
| 214 | S 12 | −0.0200 −0.0001 −0.0001 | 1.23 | 6.596 | 18 |
| 215 | S 12 | 0.0040 −0.0196 0.0000 | 2.58 | 9.668 | 21 |
| 216 | S 12 | 0.0012 0.0012 −0.0199 | 2.45 | 13.617 | 32 |
| 217 | S 13 | −0.0200 −0.0001 −0.0001 | 0.58 | 2.220 | 42 |
| 218 | S 13 | 0.0040 −0.0196 0.0000 | 1.41 | 6.541 | 23 |
| 219 | S 13 | 0.0012 0.0012 −0.0199 | 2.37 | 12.000 | 19 |
| 220 | S 14 | −0.0200 −0.0001 −0.0001 | 0.31 | 1.815 | 19 |
| 221 | S 14 | 0.0040 −0.0196 0.0000 | 0.70 | 3.293 | 40 |
| 222 | S 14 | 0.0012 0.0012 −0.0199 | 2.85 | 14.612 | 26 |
| 223 | S 15 | −0.0200 −0.0001 −0.0001 | 1.77 | 6.356 | 17 |
| 224 | S 15 | 0.0040 −0.0196 0.0000 | 1.11 | 8.398 | 40 |
| 225 | S 15 | 0.0012 0.0012 −0.0199 | 2.00 | 11.995 | 24 |
| 226 | S 16 | −0.0200 −0.0001 −0.0001 | 1.75 | 7.720 | 21 |
| 227 | S 16 | 0.0040 −0.0196 0.0000 | 0.77 | 5.228 | 18 |
| 228 | S 16 | 0.0012 0.0012 −0.0199 | 2.13 | 13.080 | 40 |
| 229 | S 17 | −0.0200 −0.0001 −0.0001 | 0.25 | 1.631 | 20 |
| 230 | S 17 | 0.0040 −0.0196 0.0000 | 1.87 | 9.911 | 22 |
| 231 | S 17 | 0.0012 0.0012 −0.0199 | 2.49 | 12.544 | 40 |
| 232 | S 18 | −0.0200 −0.0001 −0.0001 | 1.03 | 5.718 | 24 |
| 233 | S 18 | 0.0040 −0.0196 0.0000 | 0.70 | 2.895 | 19 |
| 234 | S 18 | 0.0012 0.0012 −0.0199 | 2.12 | 12.421 | 28 |
| 235 | S 19 | −0.0200 −0.0001 −0.0001 | 1.70 | 5.609 | 40 |
| 236 | S 19 | 0.0040 −0.0196 0.0000 | 1.51 | 8.712 | 18 |
| 237 | S 19 | 0.0012 0.0012 −0.0199 | 2.50 | 13.166 | 23 |
| 238 | S 20 | −0.0200 −0.0001 −0.0001 | 1.14 | 8.183 | 18 |
| 239 | S 20 | 0.0040 −0.0196 0.0000 | 1.34 | 6.276 | 40 |
| 240 | S 20 | 0.0012 0.0012 −0.0199 | 1.99 | 11.739 | 41 |
| 241 | S 21 | −0.0200 −0.0001 −0.0001 | 0.70 | 5.833 | 19 |
| 242 | S 21 | 0.0040 −0.0196 0.0000 | 1.91 | 6.402 | 17 |
| 243 | S 21 | 0.0012 0.0012 −0.0199 | 3.17 | 12.972 | 19 |
| 244 | S 22 | −0.0200 −0.0001 −0.0001 | 2.14 | 8.476 | 40 |
| 245 | S 22 | 0.0040 −0.0196 0.0000 | 0.47 | 3.828 | 16 |
| 246 | S 22 | 0.0012 0.0012 −0.0199 | 0.83 | 6.000 | 20 |
| 247 | S 23 | −0.0200 −0.0001 −0.0001 | 1.34 | 7.507 | 19 |
| 248 | S 23 | 0.0040 −0.0196 0.0000 | 1.14 | 4.560 | 23 |
| 249 | S 23 | 0.0012 0.0012 −0.0199 | 3.16 | 13.622 | 19 |
| 250 | S 24 | −0.0200 −0.0001 −0.0001 | 1.64 | 7.946 | 16 |
| 251 | S 24 | 0.0040 −0.0196 0.0000 | 2.75 | 11.896 | 20 |
| 252 | S 24 | 0.0012 0.0012 −0.0199 | 1.19 | 6.487 | 18 |
| 253 | S 25 | −0.0200 −0.0001 −0.0001 | 0.45 | 1.763 | 25 |
| 254 | S 25 | 0.0040 −0.0196 0.0000 | 0.49 | 2.296 | 15 |
| 255 | S 25 | 0.0012 0.0012 −0.0199 | 3.09 | 15.669 | 25 |
| 256 | S 26 | −0.0200 −0.0001 −0.0001 | 0.29 | 1.659 | 17 |
| 257 | S 26 | 0.0040 −0.0196 0.0000 | 0.52 | 2.760 | 40 |
| 258 | S 26 | 0.0012 0.0012 −0.0199 | 3.40 | 17.386 | 16 |
| 259 | S 27 | −0.0200 −0.0001 −0.0001 | 1.51 | 5.726 | 22 |
| 260 | S 27 | 0.0040 −0.0196 0.0000 | 0.96 | 7.795 | 20 |
| 261 | S 27 | 0.0012 0.0012 −0.0199 | 2.21 | 12.811 | 16 |
| 262 | S 28 | −0.0200 −0.0001 −0.0001 | 1.76 | 7.997 | 17 |
| 263 | S 28 | 0.0040 −0.0196 0.0000 | 0.70 | 4.514 | 16 |
| 264 | S 28 | 0.0012 0.0012 −0.0199 | 2.25 | 13.165 | 20 |
| 265 | S 29 | −0.0200 −0.0001 −0.0001 | 1.05 | 4.516 | 22 |
| 266 | S 29 | 0.0040 −0.0196 0.0000 | 1.86 | 10.102 | 26 |
| 267 | S 29 | 0.0012 0.0012 −0.0199 | 1.56 | 7.838 | 19 |
| 268 | S 30 | −0.0200 −0.0001 −0.0001 | 0.34 | 1.514 | 40 |
| 269 | S 30 | 0.0040 −0.0196 0.0000 | 1.64 | 8.413 | 17 |
| 270 | S 30 | 0.0012 0.0012 −0.0199 | 2.31 | 11.880 | 22 |
| 271 | S 31 | −0.0200 −0.0001 −0.0001 | 1.66 | 7.160 | 19 |
| 272 | S 31 | 0.0040 −0.0196 0.0000 | 1.45 | 9.369 | 32 |
| 273 | S 31 | 0.0012 0.0012 −0.0199 | 2.88 | 13.140 | 22 |
| 274 | S 32 | −0.0200 −0.0001 −0.0001 | 0.97 | 5.646 | 29 |
| 275 | S 32 | 0.0040 −0.0196 0.0000 | 0.85 | 3.632 | 41 |
| 276 | S 32 | 0.0012 0.0012 −0.0199 | 2.68 | 13.857 | 22 |
| 277 | S 33 | −0.0200 −0.0001 −0.0001 | 0.78 | 6.148 | 19 |
| 278 | S 33 | 0.0040 −0.0196 0.0000 | 2.18 | 7.998 | 29 |
| 279 | S 33 | 0.0012 0.0012 −0.0199 | 2.91 | 12.705 | 24 |
| 280 | S 34 | −0.0200 −0.0001 −0.0001 | 1.90 | 8.571 | 18 |
| 281 | S 34 | 0.0040 −0.0196 0.0000 | 0.90 | 6.110 | 20 |
| 282 | S 34 | 0.0012 0.0012 −0.0199 | 3.13 | 13.948 | 22 |
| 283 | S 35 | −0.0200 −0.0001 −0.0001 | 1.11 | 7.226 | 21 |
| 284 | S 35 | 0.0040 −0.0196 0.0000 | 0.77 | 3.530 | 16 |
| 285 | S 35 | 0.0012 0.0012 −0.0199 | 3.19 | 14.270 | 19 |
| 286 | S 36 | −0.0200 −0.0001 −0.0001 | 0.60 | 5.733 | 40 |
| 287 | S 36 | 0.0040 −0.0196 0.0000 | 2.32 | 8.115 | 40 |
| 288 | S 36 | 0.0012 0.0012 −0.0199 | 2.39 | 13.095 | 21 |
| 289 | K 37 | −0.0200 −0.0001 −0.0001 | 0.53 | 2.515 | 18 |
| 290 | K 37 | 0.0040 −0.0196 0.0000 | 0.48 | 2.086 | 28 |
| 291 | K 37 | 0.0012 0.0012 −0.0199 | 0.48 | 2.539 | 17 |
| 292 | K 38 | −0.0200 −0.0001 −0.0001 | 0.17 | 0.982 | 19 |
| 293 | K 38 | 0.0040 −0.0196 0.0000 | 0.46 | 1.916 | 31 |
| 294 | K 38 | 0.0012 0.0012 −0.0199 | 0.24 | 0.998 | 23 |
| 295 | K 39 | −0.0200 −0.0001 −0.0001 | 0.46 | 1.977 | 40 |
| 296 | K 39 | 0.0040 −0.0196 0.0000 | 0.40 | 2.057 | 18 |
| 297 | K 39 | 0.0012 0.0012 −0.0199 | 0.32 | 1.159 | 17 |
| 298 | K 40 | −0.0200 −0.0001 −0.0001 | 0.34 | 1.607 | 40 |
| 299 | K 40 | 0.0040 −0.0196 0.0000 | 0.27 | 1.299 | 20 |
| 300 | K 40 | 0.0012 0.0012 −0.0199 | 0.43 | 2.270 | 40 |
| 301 | As 41 | −0.0200 −0.0001 −0.0001 | 2.14 | 9.608 | 15 |
| 302 | As 41 | 0.0040 −0.0196 0.0000 | 1.87 | 10.053 | 21 |
| 303 | As 41 | 0.0012 0.0012 −0.0199 | 3.45 | 17.309 | 27 |
| 304 | As 42 | −0.0200 −0.0001 −0.0001 | 1.83 | 9.927 | 15 |
| 305 | As 42 | 0.0040 −0.0196 0.0000 | 2.13 | 8.949 | 19 |
| 306 | As 42 | 0.0012 0.0012 −0.0199 | 2.93 | 15.085 | 14 |
| 307 | As 43 | −0.0200 −0.0001 −0.0001 | 2.17 | 10.418 | 25 |
| 308 | As 43 | 0.0040 −0.0196 0.0000 | 1.66 | 9.738 | 22 |
| 309 | As 43 | 0.0012 0.0012 −0.0199 | 3.08 | 16.255 | 17 |
| 310 | As 44 | −0.0200 −0.0001 −0.0001 | 2.15 | 10.847 | 32 |
| 311 | As 44 | 0.0040 −0.0196 0.0000 | 2.27 | 9.664 | 30 |
| 312 | As 44 | 0.0012 0.0012 −0.0199 | 2.67 | 14.289 | 40 |
| 313 | As 45 | −0.0200 −0.0001 −0.0001 | 1.93 | 9.520 | 20 |
| 314 | As 45 | 0.0040 −0.0196 0.0000 | 1.73 | 9.841 | 17 |
| 315 | As 45 | 0.0012 0.0012 −0.0199 | 3.47 | 17.214 | 27 |
| 316 | As 46 | −0.0200 −0.0001 −0.0001 | 1.89 | 10.166 | 27 |
| 317 | As 46 | 0.0040 −0.0196 0.0000 | 2.16 | 9.766 | 23 |
| 318 | As 46 | 0.0012 0.0012 −0.0199 | 2.79 | 12.293 | 19 |
| 319 | As 47 | −0.0200 −0.0001 −0.0001 | 2.50 | 11.441 | 19 |
| 320 | As 47 | 0.0040 −0.0196 0.0000 | 2.08 | 11.817 | 34 |
| 321 | As 47 | 0.0012 0.0012 −0.0199 | 3.20 | 15.441 | 20 |
| 322 | As 48 | −0.0200 −0.0001 −0.0001 | 2.03 | 10.137 | 20 |
| 323 | As 48 | 0.0040 −0.0196 0.0000 | 2.33 | 10.401 | 26 |
| 324 | As 48 | 0.0012 0.0012 −0.0199 | 3.21 | 15.852 | 25 |
| 325 | As 49 | −0.0200 −0.0001 −0.0001 | 1.87 | 9.180 | 18 |
| 326 | As 49 | 0.0040 −0.0196 0.0000 | 1.88 | 10.067 | 24 |
| 327 | As 49 | 0.0012 0.0012 −0.0199 | 3.65 | 17.413 | 18 |
| 328 | As 50 | −0.0200 −0.0001 −0.0001 | 2.15 | 10.364 | 26 |
| 329 | As 50 | 0.0040 −0.0196 0.0000 | 2.72 | 11.412 | 34 |
| 330 | As 50 | 0.0012 0.0012 −0.0199 | 3.02 | 14.060 | 40 |
| 331 | As 51 | −0.0200 −0.0001 −0.0001 | 1.89 | 9.586 | 42 |
| 332 | As 51 | 0.0040 −0.0196 0.0000 | 1.95 | 10.556 | 21 |
| 333 | As 51 | 0.0012 0.0012 −0.0199 | 2.87 | 14.680 | 22 |
| 334 | As 52 | −0.0200 −0.0001 −0.0001 | 1.65 | 9.078 | 40 |
| 335 | As 52 | 0.0040 −0.0196 0.0000 | 2.26 | 9.763 | 28 |
| 336 | As 52 | 0.0012 0.0012 −0.0199 | 3.45 | 17.540 | 19 |
| 337 | Rb 53 | −0.0200 −0.0001 −0.0001 | 0.13 | 0.521 | 19 |
| 338 | Rb 53 | 0.0040 −0.0196 0.0000 | 0.12 | 0.613 | 24 |
| 339 | Rb 53 | 0.0012 0.0012 −0.0199 | 0.28 | 1.098 | 17 |
| 340 | Rb 54 | −0.0200 −0.0001 −0.0001 | 0.26 | 0.892 | 24 |
| 341 | Rb 54 | 0.0040 −0.0196 0.0000 | 0.53 | 2.341 | 17 |
| 342 | Rb 54 | 0.0012 0.0012 −0.0199 | 0.34 | 1.624 | 25 |
| 343 | Rb 55 | −0.0200 −0.0001 −0.0001 | 0.24 | 1.124 | 40 |
| 344 | Rb 55 | 0.0040 −0.0196 0.0000 | 0.30 | 1.592 | 40 |
| 345 | Rb 55 | 0.0012 0.0012 −0.0199 | 0.24 | 1.438 | 18 |
| 346 | Rb 56 | −0.0200 −0.0001 −0.0001 | 0.26 | 1.147 | 40 |
| 347 | Rb 56 | 0.0040 −0.0196 0.0000 | 0.50 | 2.325 | 22 |
| 348 | Rb 56 | 0.0012 0.0012 −0.0199 | 0.39 | 2.013 | 20 |
| 349 | Ag 57 | −0.0200 −0.0001 −0.0001 | 2.03 | 9.904 | 20 |
| 350 | Ag 57 | 0.0040 −0.0196 0.0000 | 0.47 | 2.256 | 18 |
| 351 | Ag 57 | 0.0012 0.0012 −0.0199 | 0.92 | 3.526 | 19 |
| 352 | Ag 58 | −0.0200 −0.0001 −0.0001 | 0.62 | 2.930 | 21 |
| 353 | Ag 58 | 0.0040 −0.0196 0.0000 | 0.89 | 3.470 | 20 |
| 354 | Ag 58 | 0.0012 0.0012 −0.0199 | 0.38 | 2.466 | 19 |
| 355 | Hg 59 | −0.0200 −0.0001 −0.0001 | 0.26 | 1.851 | 40 |
| 356 | Hg 59 | 0.0040 −0.0196 0.0000 | 1.37 | 6.743 | 40 |
| 357 | Hg 59 | 0.0012 0.0012 −0.0199 | 0.65 | 3.206 | 16 |
| 358 | Hg 60 | −0.0200 −0.0001 −0.0001 | 0.38 | 2.589 | 18 |
| 359 | Hg 60 | 0.0040 −0.0196 0.0000 | 2.78 | 15.168 | 17 |
| 360 | Hg 60 | 0.0012 0.0012 −0.0199 | 1.19 | 3.435 | 20 |

## The run that the report quotes

```
DAV:  12    -0.710909373971E+03    0.13709E-03   -0.34885E-04  2136   0.562E-02    0.497E-01
DAV:  13    -0.710909298926E+03    0.75045E-04   -0.91797E-05  2152   0.333E-02    0.346E-01
DAV:  14    -0.710909211853E+03    0.87073E-04   -0.87147E-05  2088   0.463E-02    0.191E-01
DAV:  15    -0.710909155580E+03    0.56273E-04   -0.15082E-04  2088   0.616E-02    0.809E-02
DAV:  16    -0.710909162078E+03   -0.64979E-05   -0.46483E-05  1608   0.166E-02    0.744E-02
DAV:  17    -0.710909153782E+03    0.82956E-05   -0.53001E-06  1200   0.202E-02    0.429E-02
DAV:  18    -0.710909152568E+03    0.12146E-05   -0.13700E-05  1344   0.973E-03
   1 F= -.71090915E+03 E0= -.71090915E+03  d E =-.104934E-10
```

```
  FREE ENERGIE OF THE ION-ELECTRON SYSTEM (eV)
  ---------------------------------------------------
  free  energy   TOTEN  =      -710.90915257 eV

  energy  without entropy=     -710.90915257  energy(sigma->0) =     -710.90915257
 POSITION                                       TOTAL-FORCE (eV/Angst)
 -----------------------------------------------------------------------------------
      3.88184     -0.62581     12.32545        -0.004031     -0.012643      0.012777
      2.07072      0.56026      3.92441        -0.005825      0.053555      0.262681
      2.73206      1.47024     14.46365         0.025320     -0.018790     -0.025517
      0.38063     12.12109      0.03388         0.008760      0.023690     -0.004657
      1.68529     13.69908      6.07273        -0.003877     -0.005258     -0.006699
     -2.11811     13.17693     10.34037         0.000105      0.000558      0.011704
     -0.31065     10.49406      9.52007         0.025957     -0.019339      0.010036
     -0.09507     11.64608      7.80009        -0.014057      0.004208     -0.009566
      0.53119     12.77697      1.97821         0.016556     -0.031789      0.043201
      2.84530      0.81210      8.83211         0.010821     -0.008837      0.026240
      3.92723      3.16283      1.07950        -0.013251      0.010848      0.027167
      2.91177      1.75392      7.00388        -0.003992      0.033787     -0.010700
      0.68460      3.44583     11.34385         0.005938      0.005698     -0.004207
      5.88322      5.16539      2.81435        -0.003158      0.001084      0.002227
     -0.68924      5.92682     13.25081         0.023706     -0.024394     -0.022187
     -0.93914      1.16988     14.13321         0.010785     -0.012188     -0.026162
      1.28656      4.05952      5.30729        -0.004249     -0.010133     -0.004529
      3.76057      5.07462      9.52852        -0.004356      0.004943     -0.018483
     -0.62942      1.14140      8.95232         0.027678     -0.006757     -0.004938
     -0.61665      2.25151      7.21706        -0.026449     -0.001216     -0.022411
      0.22699      2.76713      0.79329        -0.026941      0.029010      0.030667
     -0.59950      6.40385      8.12367         0.022249     -0.010745     -0.019238
     -0.36456      6.71254     15.12653        -0.009200      0.009701      0.022396
      0.37844      8.54648      4.88931         0.001501      0.019728     -0.004475
     -2.42519     10.14721     12.90205         0.004222      0.000261     -0.007145
      2.57791      9.05786      1.92448        -0.001966     -0.004122     -0.000694
      4.02544     12.72922      0.04321         0.036448     -0.009299     -0.007509
      2.80964      5.39985     13.07632         0.007868     -0.008789     -0.021792
     -1.78251     10.95387      4.43462         0.005673     -0.004817     -0.002204
      1.29186      7.86431     10.85119         0.001103     -0.001849     -0.003750
      3.41761      7.16965      7.08241         0.010822     -0.019806      0.012999
      4.05299      7.92735      5.28511        -0.008301      0.005181     -0.007235
      3.08571      6.16337     14.96866        -0.023855      0.024295      0.020149
      3.12452     10.20227      9.45121         0.008787     -0.014392      0.019064
      4.20836     13.34892      1.99975        -0.080730     -0.043515      0.048636
      3.41674     11.19781      7.67579        -0.028516      0.028458     -0.014620
     -1.98585     13.36904     13.40105         0.000876      0.003305      0.007154
     -2.21667      7.77020     10.69062        -0.001965      0.002697      0.002037
      2.26319     11.02318      4.40058         0.002176      0.000570     -0.000645
     -1.39364      8.50296      2.32615         0.000217      0.000321     -0.002565
      2.01502     -0.09774      1.89548         0.025134     -0.002468     -0.378940
      0.97199     -0.47381      8.42045        -0.009172      0.013507     -0.003195
      1.84322     12.87635      8.08187         0.003266     -0.015667     -0.003424
      4.36932     -0.16470     14.44278        -0.002924      0.016472     -0.005064
      5.79107      4.51607      0.76832         0.002171     -0.013530     -0.005818
      4.68673      5.26264      7.53442        -0.008301      0.008056      0.015487
      1.36635      3.38322      7.42204         0.010477     -0.011207      0.008805
      0.85452      4.22486     13.39163         0.000160      0.012260      0.004813
      1.60267      7.95690     15.06355         0.000693     -0.007098      0.006431
      1.27396      8.94424      8.91198         0.003328      0.020398      0.009682
     -1.43536      9.40675      5.97502        -0.000508     -0.011407     -0.001374
     -2.50905     10.01925     15.05268        -0.007533      0.012548      0.001135
      5.73431      1.61956      3.93242         0.000125      0.000290      0.000929
      4.38364      2.62302     11.50467         0.003698      0.002681      0.001869
      2.24674      5.74645      2.49579         0.000393     -0.001074     -0.004297
      1.29958     10.63753     12.52950         0.000417      0.001030     -0.000796
      2.76595     13.60434     10.91099         0.001555     -0.000523      0.010004
     -0.56672     12.97072      5.14994        -0.000704     -0.003245      0.012461
      1.10795      5.46328      9.89092        -0.006790     -0.001337      0.000444
      0.67455      6.35324      5.77059        -0.008337     -0.012904      0.023643
 -----------------------------------------------------------------------------------
    total drift:                               -0.001999     -0.005179     -0.004828
```

## Frequencies at the wave vectors that the supercell holds, in THz

Further known sources of error: the phonons' missing dipole–dipole term.
